# A search for the easiest sulfiding for F1-1: Ti2Si3Se9O

Its self-consistent runs, the preliminary ones and those for corrections included. Energies and band edges depend on the cutoff and k-points, and different programs and functionals share no zero
| Program | Functional | Cutoff (eV) | Cell | Å³/atom | k-points | Energy (eV) | Pressure (GPa) | Largest force (eV/Å) |
| --- | --- | --- | --- | --- | --- | --- | --- | --- |
| VASP | r2scan+rvv10 (spin) | 500 | Si3O6 | 12.652 | 13 | −88.07432 |  | 0.0494 |
| VASP | r2scan+rvv10 | 600 | Si3O6 | 12.206 | 7 | −88.09408 | −0.076 | 0.0245 |
| VASP | r2scan+rvv10 | 600 | Si3O6 | 12.206 | 27 | −88.09413 | −0.072 | 0.0242 |
| VASP | r2scan+rvv10 (spin) | 500 | Si4Se8 | 28.550 | 8 | −154.07810 |  | 0.0555 |
| VASP | r2scan+rvv10 | 600 | Si4Se8 | 26.766 | 6 | −154.13679 | 0.024 | 0.0062 |
| VASP | r2scan+rvv10 | 600 | Si4Se8 | 26.777 | 6 | −154.13683 | −0.001 | 0.0019 |
| VASP | r2scan+rvv10 | 600 | Si4Se8 | 26.777 | 24 | −154.15522 | 0.007 | 0.0140 |
| VASP | r2scan+rvv10 (spin) | 500 | Ti1Se2 | 23.178 | 12 | −47.06213 |  | 0.1038 |
| VASP | r2scan+rvv10 | 600 | Ti1Se2 | 22.081 | 24 | −47.12105 | −0.026 | 0.0028 |
| VASP | r2scan+rvv10 (spin) | 500 | Ti1Se2 | 22.081 | 50 | −47.12817 |  | 0.0395 |
| VASP | r2scan+rvv10 | 500 | Ti1Se2 | 22.081 | 50 | −47.12817 |  | 0.0394 |
| VASP | r2scan+rvv10 | 600 | Ti1Se2 | 22.081 | 202 | −47.13847 | 0.206 | 0.0522 |
| VASP | r2scan+rvv10 (spin) | 500 | Si2Se4 | 31.674 | 8 | −76.92326 |  | 0.0597 |
| VASP | r2scan+rvv10 | 600 | Si2Se4 | 28.003 | 8 | −76.99636 | 0.027 | 0.0018 |
| VASP | r2scan+rvv10 | 600 | Si2Se4 | 28.027 | 8 | −76.99661 | 0.007 | 0.0023 |
| VASP | r2scan+rvv10 | 600 | Si2Se4 | 28.027 | 27 | −76.99295 | 0.039 | 0.0080 |
| VASP | r2scan+rvv10 | 600 | S1H2 | 650.000 | 1 | −14.82476 | −0.001 | 0.0001 |
| VASP | r2scan+rvv10 | 600 | S1H2 | 650.000 | 1 | −14.82476 | −0.001 | 0.0002 |
| VASP | r2scan+rvv10 | 600 | O1H2 | 650.000 | 1 | −15.06425 | −0.002 | 0.0013 |
| VASP | r2scan+rvv10 | 600 | O1H2 | 650.000 | 1 | −15.06427 | −0.002 | 0.0012 |
| VASP | r2scan+rvv10 (spin) | 500 | Si4S8 | 24.853 | 9 | −106.35600 |  | 0.0833 |
| VASP | r2scan+rvv10 | 600 | Si4S8 | 22.899 | 6 | −106.43515 | 0.018 | 0.0068 |
| VASP | r2scan+rvv10 | 600 | Si4S8 | 22.820 | 7 | −106.44438 | 0.020 | 0.0029 |
| VASP | r2scan+rvv10 | 600 | Si4S8 | 22.820 | 28 | −106.44899 | 0.082 | 0.0064 |
| VASP | r2scan+rvv10 (spin) | 500 | S1Se3Ti2 | 22.912 | 14 | −88.16933 |  | 0.1230 |
| VASP | r2scan+rvv10 | 600 | S1Se3Ti2 | 21.394 | 20 | −88.22541 | −0.013 | 0.0072 |
| VASP | r2scan+rvv10 (spin) | 500 | S1Se3Ti2 | 21.394 | 60 | −88.24180 |  | 0.0737 |
| VASP | r2scan+rvv10 | 500 | S1Se3Ti2 | 21.394 | 60 | −88.24180 |  | 0.0705 |
| VASP | r2scan+rvv10 | 600 | S1Se3Ti2 | 21.394 | 104 | −88.26993 | 0.197 | 0.0737 |
